# Searches of neighbouring compositions: K4TaNbVSbO12

DFT here is VASP in r²SCAN+rVV10. “The potential” is a learned interatomic potential.

K3Ta2SbO9, as DFT relaxed it:
P-3m1; a 5.617, b 5.617, c 6.878, α 90.0, β 90.0, γ 120.0
K 2d 0.333 0.667 0.333
K 1a 0.000 0.000 0.000
Ta 2d 0.667 0.333 0.168
Sb 1b 0.000 0.000 0.500
O 3e 0.000 0.500 0.000
O 6i 0.834 0.667 0.333
K has 12 O at 2.81 Å; Ta has 6 O at 1.98–1.99 Å; Sb has 6 O at 1.98 Å.

The relaxation of K3Ta2SbO9 on the coarser k-mesh, printed by the script:
step   energy/eV  volume/Å³  force/(eV/Å)  pressure/GPa  cycles
   1  -242.18876    186.282        0.1319         1.773       8
   2  -242.19955     187.89        0.0086         0.039      16

VASP's OSZICAR for K3Ta2SbO9, on the final 5×5×4 k-mesh:
       N       E                     dE             d eps       ncg     rms          rms(c)
DAV:   1    -0.242316695676E+03   -0.24232E+03   -0.40420E+00  4544   0.151E+01    0.618E+01
DAV:   2    -0.242195610801E+03    0.12108E+00   -0.50965E-01  5528   0.846E+00    0.379E+01
DAV:   3    -0.242201789405E+03   -0.61786E-02   -0.88246E-02  5320   0.286E+00    0.262E+00
DAV:   4    -0.242200656939E+03    0.11325E-02   -0.77519E-03  5488   0.132E+00    0.237E-01
DAV:   5    -0.242200494204E+03    0.16274E-03   -0.10994E-03  5456   0.287E-01    0.193E-01
DAV:   6    -0.242200483532E+03    0.10671E-04   -0.99865E-05  5072   0.162E-01    0.404E-02
DAV:   7    -0.242200477923E+03    0.56096E-05   -0.13173E-05  3168   0.315E-02    0.147E-02
DAV:   8    -0.242200476924E+03    0.99897E-06   -0.27399E-06  2672   0.288E-02
   1 F= -.24220048E+03 E0= -.24220048E+03  d E =-.581334E-14

K3TaNbSbO9, as DFT relaxed it:
P21/m; a 6.881, b 5.620, c 9.732, α 90.0, β 90.0, γ 90.0
K 2e 0.333 0.750 0.416
K 2e 0.000 0.250 0.249
K 2e 0.667 0.750 0.083
Ta 2e 0.832 0.750 0.417
Nb 2e 0.168 0.750 0.084
Sb 2e 0.501 0.250 0.250
O 2a 0.000 0.500 0.000
O 4f 0.667 0.500 0.333
O 4f 0.334 0.001 0.167
O 2e 0.667 0.250 0.084
O 2e 0.333 0.250 0.416
O 2e 0.000 0.750 0.250
O 2c 0.000 0.000 0.500
K has 12 O at 2.80–2.82 Å; Ta has 6 O at 1.98–1.99 Å; Nb has 6 O at 1.99 Å; Sb has 6 O at 1.98–1.99 Å.

The relaxation of K3TaNbSbO9 on the coarser k-mesh, printed by the script:
step   energy/eV  volume/Å³  force/(eV/Å)  pressure/GPa  cycles
   1  -433.28863    372.574        0.1376         2.071      10
   2  -433.31759    376.308        0.0157           0.1      14

VASP's OSZICAR for K3TaNbSbO9, on the final 4×4×3 k-mesh:
       N       E                     dE             d eps       ncg     rms          rms(c)
DAV:   1    -0.433469544147E+03   -0.43347E+03   -0.71438E+00 11232   0.199E+01    0.571E+01
DAV:   2    -0.433319319198E+03    0.15022E+00   -0.67187E-01 13056   0.704E+00    0.374E+01
DAV:   3    -0.433330008779E+03   -0.10690E-01   -0.15886E-01 13088   0.490E+00    0.649E+00
DAV:   4    -0.433325127366E+03    0.48814E-02   -0.36968E-02 13088   0.219E+00    0.369E+00
DAV:   5    -0.433325074370E+03    0.52996E-04   -0.83422E-03 13144   0.779E-01    0.105E+00
DAV:   6    -0.433324701152E+03    0.37322E-03   -0.14303E-03 12688   0.500E-01    0.147E-01
DAV:   7    -0.433324736495E+03   -0.35343E-04   -0.54752E-04 11944   0.116E-01    0.849E-02
DAV:   8    -0.433324729324E+03    0.71707E-05   -0.33107E-05  7976   0.650E-02
   1 F= -.43332473E+03 E0= -.43332473E+03  d E =-.633699E-68

K2TaSbO6, as DFT relaxed it:
Fm-3m; a 7.932, b 7.932, c 7.932, α 90.0, β 90.0, γ 90.0
K 8c 0.250 0.250 0.750
Ta 4a 0.000 0.000 0.000
Sb 4b 0.500 0.000 0.000
O 24e 0.500 0.750 0.000
K has 12 O at 2.80 Å; Ta has 6 O at 1.98 Å; Sb has 6 O at 1.98 Å.

The relaxation of K2TaSbO6 on the coarser k-mesh, printed by the script:
step   energy/eV  volume/Å³  force/(eV/Å)  pressure/GPa  cycles
   1  -151.03141    123.401        0.1064         2.242       8
   2  -151.04245    124.751          0.01         0.105      13

VASP's OSZICAR for K2TaSbO6, on the final 5×5×5 k-mesh:
       N       E                     dE             d eps       ncg     rms          rms(c)
DAV:   1    -0.151057713728E+03   -0.15106E+03   -0.23378E+00  1824   0.156E+01    0.433E+01
DAV:   2    -0.151040563899E+03    0.17150E-01   -0.16635E-01  2480   0.403E+00    0.281E+01
DAV:   3    -0.151043204345E+03   -0.26404E-02   -0.18150E-02  2112   0.197E+00    0.120E+00
DAV:   4    -0.151042819915E+03    0.38443E-03   -0.16823E-03  2320   0.472E-01    0.240E-01
DAV:   5    -0.151042828671E+03   -0.87561E-05   -0.12475E-04  2160   0.101E-01    0.218E-01
DAV:   6    -0.151042818943E+03    0.97277E-05   -0.51928E-05  1968   0.126E-01    0.325E-01
DAV:   7    -0.151042813745E+03    0.51980E-05   -0.43631E-06  1456   0.272E-02    0.471E-02
DAV:   8    -0.151042812716E+03    0.10290E-05   -0.10959E-06  1152   0.163E-02
   1 F= -.15104281E+03 E0= -.15104281E+03  d E =-.959721E-32

K2NbVO6, as DFT relaxed it:
Pna21; a 5.609, b 11.226, c 9.166, α 90.0, β 90.0, γ 90.0
K 4a 0.184 0.148 0.697
K 4a 0.741 0.383 0.264
Nb 4a 0.728 0.134 0.011
V 4a 0.249 0.925 0.943
O 4a 0.516 0.984 0.015
O 4a 0.015 0.016 0.001
O 4a 0.189 0.790 0.995
O 4a 0.220 0.356 0.819
O 4a 0.739 0.081 0.256
O 4a 0.472 0.243 0.061
K has 7 or 10 O at 2.54–3.14 Å; Nb has 5 O at 1.76–2.09 Å, not counting any longer bonds; V has 4 O at 1.63–1.76 Å.

The relaxation of K2NbVO6 on the coarser k-mesh, printed by the script:
step   energy/eV  volume/Å³  force/(eV/Å)  pressure/GPa  cycles
   1  -478.27823    584.883        0.2837        -0.047      13
   2  -478.29073    573.259        0.2831         0.579      19
   3  -478.31448    576.123        0.0585         0.072      14
   4  -478.31399    578.885        0.0538        -0.173      13
   5  -478.31768    577.098        0.0179         0.067      14

VASP's OSZICAR for K2NbVO6, on the final 4×3×2 k-mesh:
       N       E                     dE             d eps       ncg     rms          rms(c)
DAV:   1    -0.479221735194E+03   -0.47922E+03   -0.91303E+00  8792   0.250E+01    0.285E+01
DAV:   2    -0.479165758406E+03    0.55977E-01   -0.34807E+00  9408   0.293E+01    0.137E+01
DAV:   3    -0.479606273424E+03   -0.44052E+00   -0.33524E+00  9280   0.382E+01    0.101E+01
DAV:   4    -0.478299251997E+03    0.13070E+01   -0.72322E-01  9176   0.159E+01    0.130E+00
DAV:   5    -0.478308771917E+03   -0.95199E-02   -0.20845E-01  9576   0.345E+00    0.177E+00
DAV:   6    -0.478308218400E+03    0.55352E-03   -0.18964E-02  9624   0.115E+00    0.124E+00
DAV:   7    -0.478308350905E+03   -0.13250E-03   -0.22702E-03  8944   0.317E-01    0.646E-01
DAV:   8    -0.478308086666E+03    0.26424E-03   -0.65087E-04  8792   0.282E-01    0.993E-02
DAV:   9    -0.478308042342E+03    0.44324E-04   -0.19217E-04  7728   0.132E-01    0.116E-01
DAV:  10    -0.478308044653E+03   -0.23120E-05   -0.20501E-05  4336   0.602E-02
   1 F= -.47830804E+03 E0= -.47830804E+03  d E =-.328422E-17

K2VSbO6, as DFT relaxed it:
Pnma; a 9.542, b 5.986, c 10.975, α 90.0, β 90.0, γ 90.0
K 4c 0.119 0.250 0.340
K 4c 0.183 0.250 0.702
V 4c 0.194 0.750 0.513
Sb 4a 0.000 0.000 0.000
O 8d 0.207 0.487 0.965
O 4c 0.532 0.750 0.381
O 4c 0.664 0.750 0.839
O 4c 0.044 0.750 0.437
O 4c 0.977 0.750 0.884
K has 5 or 6 O at 2.63–3.03 Å; V has 4 O at 1.65–1.79 Å; Sb has 6 O at 1.98–2.01 Å.

The relaxation of K2VSbO6 on the coarser k-mesh, printed by the script:
step   energy/eV  volume/Å³  force/(eV/Å)  pressure/GPa  cycles
   1  -455.89229    654.235        0.4311        -2.052      18
   2  -456.01072    641.473        0.4589        -1.083      14
   3  -456.08032    629.308        0.1069        -0.103      18
   4  -456.09007    627.034        0.1511        -0.167      17
   5  -456.10561     627.79         0.045        -0.021      16
   6  -456.10564    628.068        0.0102        -0.213      19
   7  -456.10684     626.84        0.0126        -0.062      16

VASP's OSZICAR for K2VSbO6, on the final 4×3×2 k-mesh:
       N       E                     dE             d eps       ncg     rms          rms(c)
DAV:   1    -0.460364841967E+03   -0.46036E+03   -0.13413E+01  9376   0.554E+01    0.138E+01
DAV:   2    -0.458876607751E+03    0.14882E+01   -0.75801E+00  8144   0.613E+01    0.150E+01
DAV:   3    -0.456087897992E+03    0.27887E+01   -0.25598E+00  7488   0.397E+01    0.245E+00
DAV:   4    -0.456137968860E+03   -0.50071E-01   -0.18162E+00 10080   0.112E+01    0.150E+00
DAV:   5    -0.456146513400E+03   -0.85445E-02   -0.22934E-01 10064   0.593E+00    0.111E+00
DAV:   6    -0.456155094290E+03   -0.85809E-02   -0.63207E-02  9936   0.242E+00    0.615E-01
DAV:   7    -0.456151995247E+03    0.30990E-02   -0.21934E-02  9392   0.242E+00    0.135E-01
DAV:   8    -0.456153258288E+03   -0.12630E-02   -0.12705E-02 10016   0.748E-01    0.813E-02
DAV:   9    -0.456153401946E+03   -0.14366E-03   -0.21823E-03  9496   0.558E-01    0.494E-02
DAV:  10    -0.456153459654E+03   -0.57708E-04   -0.76942E-04  7512   0.244E-01    0.312E-02
DAV:  11    -0.456153476470E+03   -0.16816E-04   -0.24311E-04  6520   0.174E-01    0.138E-02
DAV:  12    -0.456153483827E+03   -0.73566E-05   -0.91767E-05  5728   0.963E-02
   1 F= -.45615348E+03 E0= -.45615348E+03  d E =-.608792E-37

K3SbO4, as DFT relaxed it:
P-1; a 6.306, b 6.444, c 7.473, α 102.0, β 96.9, γ 105.9
K 2i 0.670 0.773 0.977
K 2i 0.834 0.224 0.836
K 2i 0.650 0.773 0.458
Sb 2i 0.847 0.307 0.318
O 2i 0.987 0.887 0.768
O 2i 0.232 0.522 0.845
O 2i 0.436 0.924 0.725
O 2i 0.172 0.558 0.425
K has 5 or 6 O at 2.59–2.95 Å; Sb has 5 O at 1.90–2.17 Å.

The relaxation of K3SbO4 on the coarser k-mesh, printed by the script:
step   energy/eV  volume/Å³  force/(eV/Å)  pressure/GPa  cycles
   1  -174.25621    286.453        0.0749        -0.836       9
   2  -174.27422    280.757        0.0752         0.017      14
   3   -174.2763    280.021         0.044         0.018      13
   4  -174.27707    280.476        0.0147        -0.009      14

VASP's OSZICAR for K3SbO4, on the final 4×4×3 k-mesh:
       N       E                     dE             d eps       ncg     rms          rms(c)
DAV:   1    -0.174336095280E+03   -0.17434E+03   -0.29895E+00  7736   0.310E+01    0.313E+00
DAV:   2    -0.174274160236E+03    0.61935E-01   -0.39875E-01  9000   0.118E+01    0.972E-01
DAV:   3    -0.174276829369E+03   -0.26691E-02   -0.83103E-02  9016   0.318E+00    0.760E-01
DAV:   4    -0.174276825763E+03    0.36052E-05   -0.60531E-03  8968   0.104E+00    0.638E-01
DAV:   5    -0.174277360435E+03   -0.53467E-03   -0.17682E-03  8960   0.575E-01    0.122E-01
DAV:   6    -0.174277344558E+03    0.15877E-04   -0.29999E-04  8856   0.241E-01    0.880E-02
DAV:   7    -0.174277352043E+03   -0.74853E-05   -0.59512E-05  6416   0.686E-02    0.219E-02
DAV:   8    -0.174277343466E+03    0.85770E-05   -0.24405E-05  4976   0.119E-01    0.124E-02
DAV:   9    -0.174277347233E+03   -0.37669E-05   -0.37434E-05  4928   0.521E-02
   1 F= -.17427735E+03 E0= -.17427735E+03  d E =-.104775E-11

K3V5O14, as DFT relaxed it:
P31m; a 8.648, b 8.648, c 4.854, α 90.0, β 90.0, γ 120.0
K 3c 0.611 0.611 0.987
V 2b 0.667 0.333 0.463
V 3c 0.229 0.229 0.476
O 2b 0.667 0.333 0.798
O 3c 0.248 0.248 0.804
O 3c 0.831 0.831 0.404
O 6d 0.293 0.461 0.343
K has 10 O at 2.78–3.27 Å; V has 4 or 5 O at 1.60–1.91 Å, not counting any longer bonds.

The relaxation of K3V5O14 on the coarser k-mesh, printed by the script:
step   energy/eV  volume/Å³  force/(eV/Å)  pressure/GPa  cycles
   1  -240.87678     326.56        0.8248        -2.863      12
   2  -240.90912    320.893        0.7929        -2.276      12
   3  -240.95107    315.089        0.3154          -0.8      12
   4  -240.95736    314.419        0.0123         0.001      14

VASP's OSZICAR for K3V5O14, on the final 5×3×3 k-mesh:
       N       E                     dE             d eps       ncg     rms          rms(c)
DAV:   1    -0.245391466284E+03   -0.24539E+03   -0.87209E+00  4596   0.734E+01    0.138E+01
DAV:   2    -0.243912299472E+03    0.14792E+01   -0.11630E+01  4752   0.751E+01    0.158E+01
DAV:   3    -0.241027547072E+03    0.28848E+01   -0.32985E+00  4368   0.566E+01    0.278E+00
DAV:   4    -0.240962291644E+03    0.65255E-01   -0.74539E-01  4848   0.966E+00    0.106E+00
DAV:   5    -0.240957776553E+03    0.45151E-02   -0.59128E-02  4864   0.312E+00    0.503E-01
DAV:   6    -0.240957992924E+03   -0.21637E-03   -0.12036E-02  4984   0.157E+00    0.332E-01
DAV:   7    -0.240957511845E+03    0.48108E-03   -0.22073E-03  4800   0.894E-01    0.209E-01
DAV:   8    -0.240957404580E+03    0.10726E-03   -0.90252E-04  4928   0.432E-01    0.109E-01
DAV:   9    -0.240957552057E+03   -0.14748E-03   -0.55430E-04  4728   0.458E-01    0.102E-01
DAV:  10    -0.240957396116E+03    0.15594E-03   -0.14707E-04  4400   0.297E-01    0.134E-02
DAV:  11    -0.240957398965E+03   -0.28491E-05   -0.48270E-05  3848   0.652E-02
   1 F= -.24095740E+03 E0= -.24095740E+03  d E =-.182248E-13

The lowest states of the two searches for K2TaSbO6, in the potential:
group   atoms  Å³/atom  meV/atom
Fm-3m      10    12.34       0.0
Fm-3m      10    12.34       0.0
P4/mmm     30    12.34       1.5
I4/mmm     20    12.34       2.3
I4/mmm     30    12.35       3.7
Cmmm       30    12.34       4.2
C2/m       30    12.35       6.6
C2/m       30    12.35       6.6
Cmcm       20    12.35       6.7
Cmcm       20    12.35       6.7
P4/mmm     10    12.35       6.7
Pm         30    12.35       7.0

The lowest of them:
Fm-3m; a 7.903, b 7.903, c 7.903, α 90.0, β 90.0, γ 90.0
K 8c 0.250 0.250 0.750
Ta 4a 0.000 0.000 0.000
Sb 4b 0.500 0.000 0.000
O 24e 0.500 0.750 0.000
K has 12 O at 2.79 Å; Ta has 6 O at 1.98 Å; Sb has 6 O at 1.97 Å.

The lowest states of the two searches for K2NbSbO6, in the potential:
group   atoms  Å³/atom  meV/atom
Fm-3m      10    12.35       0.0
Fm-3m      10    12.35       0.0
I4/mmm     20    12.35       2.4
I4/mmm     20    12.35       2.4
P4mm       10    12.41       4.4
P4mm       10    12.41       4.4
C2/m       30    12.35       6.7
Cmc21      20    12.35       6.9
Pm         30    12.35       7.2
Pm         30    12.35       7.2
Cm         30    12.35       7.3
Cm         30    12.35       7.3

The lowest of them:
Fm-3m; a 7.905, b 7.905, c 7.905, α 90.0, β 90.0, γ 90.0
K 8c 0.250 0.750 0.750
Nb 4b 0.500 0.000 0.000
Sb 4a 0.000 0.000 0.000
O 24e 0.250 0.000 0.000
K has 12 O at 2.79 Å; Nb has 6 O at 1.98 Å; Sb has 6 O at 1.98 Å.

The lowest states of the two searches for K2NbVO6, in the potential:
group  atoms  Å³/atom  meV/atom
Pna21     40    14.62       0.0
Pna21     40    14.62       0.0
Cc        60    14.66       1.0
P21       20    14.91       7.1
P21       20    14.92       7.1
P21       20    14.85       7.1
P21       20    14.87       7.1
P1        40    14.51       7.8
P1        40    14.51       7.8
P-1       20    15.82      12.0
P-1       20    15.82      12.0
P21       40    15.05      18.5

The lowest of them:
Pna21; a 5.613, b 11.279, c 9.239, α 90.0, β 90.0, γ 90.0
K 4a 0.817 0.147 0.308
K 4a 0.258 0.385 0.738
Nb 4a 0.270 0.136 0.988
V 4a 0.749 0.928 0.058
O 4a 0.480 0.988 0.988
O 4a 0.985 0.016 0.998
O 4a 0.802 0.793 0.004
O 4a 0.774 0.350 0.177
O 4a 0.258 0.079 0.744
O 4a 0.521 0.244 0.934
K has 7 or 10 O at 2.54–3.13 Å; Nb has 5 O at 1.75–2.09 Å, not counting any longer bonds; V has 4 O at 1.63–1.77 Å.

The lowest states of the two searches for K2TaVO6, in the potential:
group  atoms  Å³/atom  meV/atom
Pna21     40    14.54       0.0
Pna21     40    14.53       0.0
P21/c     40    14.76       1.0
C2        60    14.56       1.2
P21       20    14.90       4.4
P21/c     40    14.54       5.4
P1        40    14.49       7.8
P1        40    14.48       7.8
P1        40    15.31       8.7
P1        40    15.31       8.7
Amm2      10    12.35      11.1
Amm2      20    12.35      11.2

The lowest of them:
Pna21; a 5.608, b 11.238, c 9.225, α 90.0, β 90.0, γ 90.0
K 4a 0.244 0.389 0.199
K 4a 0.686 0.149 0.764
Ta 4a 0.765 0.865 0.946
V 4a 0.749 0.427 0.018
O 4a 0.479 0.256 0.394
O 4a 0.729 0.352 0.637
O 4a 0.796 0.291 0.967
O 4a 0.489 0.987 0.955
O 4a 0.484 0.489 0.947
O 4a 0.743 0.421 0.204
K has 7 or 10 O at 2.53–3.07 Å; Ta has 6 O at 1.77–2.32 Å; V has 4 O at 1.63–1.77 Å.

The lowest states of the two searches for K2VSbO6, in the potential:
group    atoms  Å³/atom  meV/atom
P21         40    15.59       0.0
P212121     40    15.56       0.0
P212121     40    15.60       0.0
P21         40    15.62       0.0
P1          60    15.81       2.6
P21/c       40    15.93       4.7
P21/c       40    15.94       4.7
P21/c       40    15.97       4.8
P-1         20    15.97       4.8
P-1         20    15.96       4.8
P-1         40    15.97       4.8
P-1         20    15.67      10.5

The lowest of them:
P21; a 5.971, b 9.538, c 10.950, α 90.0, β 90.5, γ 90.0
K 2a 0.518 0.377 0.589
K 2a 0.020 0.138 0.911
K 2a 0.486 0.940 0.048
K 2a 0.988 0.574 0.452
V 2a 0.973 0.953 0.238
V 2a 0.474 0.562 0.262
Sb 2a 0.217 0.259 0.251
Sb 2a 0.717 0.256 0.249
O 2a 0.967 0.233 0.134
O 2a 0.207 0.054 0.291
O 2a 0.029 0.303 0.686
O 2a 0.228 0.465 0.220
O 2a 0.462 0.225 0.132
O 2a 0.966 0.289 0.368
O 2a 0.471 0.281 0.365
O 2a 0.532 0.211 0.814
O 2a 0.706 0.461 0.209
O 2a 0.980 0.921 0.089
O 2a 0.729 0.050 0.280
O 2a 0.488 0.593 0.411
K has 6 or 7 O at 2.63–3.10 Å; V has 4 O at 1.65–1.79 Å; Sb has 6 O at 1.97–2.00 Å.

The lowest states of the two searches for K3TaNbSbO9, in the potential:
group  atoms  Å³/atom  meV/atom
P21/m     30    12.42       0.0
C2/m      30    12.42       0.0
C2/m      30    12.42       0.0
C2/m      30    12.42       0.1
P2/m      30    12.42       0.1
P2/m      30    12.42       0.1
P3m1      15    12.42       0.2
P3m1      15    12.42       0.2
Imm2      30    12.45       0.2
Cmcm      30    12.42       0.8
P1        30    12.44       1.2
Immm      30    12.42       1.7

The lowest of them:
P21/m; a 6.858, b 5.600, c 9.700, α 90.0, β 90.0, γ 90.0
K 2e 0.667 0.250 0.416
K 2e 0.000 0.750 0.249
K 2e 0.333 0.250 0.083
Ta 2e 0.168 0.250 0.417
Nb 2e 0.832 0.250 0.083
Sb 2e 0.500 0.750 0.250
O 2a 0.000 0.500 0.000
O 4f 0.334 0.501 0.333
O 4f 0.666 0.999 0.167
O 2e 0.333 0.750 0.084
O 2e 0.666 0.750 0.416
O 2e 0.000 0.250 0.250
O 2c 0.000 0.000 0.500
K has 12 O at 2.79–2.81 Å; Ta has 6 O at 1.98–1.99 Å; Nb has 6 O at 1.98–1.99 Å; Sb has 6 O at 1.97–1.98 Å.

The lowest states of the two searches for K4TaNbSb2O12, in the potential:
group    atoms  Å³/atom  meV/atom
R-3m        40    12.34       0.0
R-3m        20    12.34       0.0
R-3m        20    12.34       0.0
Pmmn        40    12.34       0.1
I41/amd     40    12.34       0.1
I41/amd     40    12.34       0.1
P4/mmm      20    12.34       0.1
P4/mmm      20    12.34       0.1
I4mm        20    12.34       2.4
Amm2        40    12.34       3.3
Cmcm        40    12.34       3.4
Pmm2        20    12.38       5.7

The lowest of them:
R-3m; a 5.589, b 5.589, c 54.759, α 90.0, β 90.0, γ 120.0
K 6c 0.333 0.667 0.229
K 6c 0.667 0.333 0.271
K 6c 0.000 0.000 0.313
K 6c 0.667 0.333 0.146
Ta 6c 0.333 0.667 0.042
Nb 6c 0.667 0.333 0.208
Sb 6c 0.000 0.000 0.250
Sb 3a 0.000 0.000 0.000
Sb 3b 0.333 0.667 0.167
O 18h 0.667 0.833 0.271
O 18h 0.333 0.167 0.229
O 18h 0.667 0.834 0.021
O 18h 0.000 0.500 0.188
K has 12 O at 2.79–2.80 Å; Ta has 6 O at 1.98 Å; Nb has 6 O at 1.98 Å; Sb has 6 O at 1.97–1.98 Å.

The lowest states of the two searches for K3NbV2O9, in the potential:
group  atoms  Å³/atom  meV/atom
Pmmn      30    15.34       0.0
P1        60    15.47       8.0
P1        60    15.47       8.0
C2        30    15.98       8.1
C2        30    15.98       8.1
Amm2      60    15.45      14.4
P1        30    14.71      15.4
Cc        30    15.69      15.5
P-1       30    15.27      15.6
P1        30    15.88      15.6
Cm        15    15.45      15.8
P21       60    14.99      16.0

The lowest of them:
Pmmn (origin choice 1); a 5.498, b 16.345, c 5.121, α 90.0, β 90.0, γ 90.0
K 4e 0.000 0.681 0.076
K 2a 0.000 0.000 0.964
Nb 2b 0.500 0.000 0.475
V 4e 0.000 0.857 0.478
O 2b 0.500 0.000 0.131
O 8g 0.257 0.083 0.578
O 4e 0.000 0.767 0.621
O 4e 0.000 0.846 0.156
K has 8 O at 2.71–3.14 Å; Nb has 5 O at 1.76–1.97 Å, not counting any longer bonds; V has 4 O at 1.64–1.80 Å.

The lowest states of the two searches for K3Nb2VO9, in the potential:
group  atoms  Å³/atom  meV/atom
Ima2      30    14.19       0.0
Amm2      15    12.63       5.5
Amm2      15    12.63       5.5
Amm2      30    12.63       5.5
Cm        30    12.63       5.5
Amm2      30    12.64       5.9
Amm2      30    12.64       5.9
Cm        30    12.58       6.8
Pc        30    12.62       7.0
P1        30    12.57       7.1
P1        30    12.58       7.4
Cm        15    12.56       8.3

The lowest of them:
Ima2; a 5.580, b 16.621, c 9.179, α 90.0, β 90.0, γ 90.0
K 4b 0.250 0.917 0.979
K 4b 0.250 0.923 0.445
K 4b 0.750 0.767 0.451
Nb 4b 0.750 0.919 0.733
Nb 4b 0.250 0.743 0.198
V 4b 0.750 0.890 0.167
O 4b 0.750 0.981 0.229
O 8c 0.007 0.836 0.225
O 4b 0.750 0.923 0.541
O 4b 0.750 0.898 0.982
O 8c 0.001 0.670 0.247
O 4a 0.500 0.000 0.774
O 4b 0.250 0.740 0.004
K has 7 to 11 O at 2.54–3.23 Å; Nb has 5 O at 1.76–2.07 Å, not counting any longer bonds; V has 4 O at 1.62–1.77 Å.

The lowest states of the two searches for K3Ta2SbO9, in the potential:
group   atoms  Å³/atom  meV/atom
P-3m1      15    12.42       0.0
P-3m1      15    12.42       0.0
Immm       30    12.42       1.5
Immm       30    12.42       1.5
Imm2       30    12.43       2.4
I4/mmm     30    12.42       2.4
C2/m       30    12.42       3.4
C2/m       30    12.42       3.4
C2/m       30    12.43       3.8
C2/m       30    12.43       3.8
P2/m       30    12.43       4.0
C2/m       30    12.43       4.2

The lowest of them:
P-3m1; a 5.600, b 5.600, c 6.858, α 90.0, β 90.0, γ 120.0
K 2d 0.333 0.667 0.333
K 1a 0.000 0.000 0.000
Ta 2d 0.667 0.333 0.168
Sb 1b 0.000 0.000 0.500
O 3e 0.000 0.500 0.000
O 6i 0.834 0.668 0.334
K has 12 O at 2.80 Å; Ta has 6 O at 1.98–1.99 Å; Sb has 6 O at 1.97 Å.

The lowest states of the two searches for KVO3, in the potential:
group  atoms  Å³/atom  meV/atom
Pbcm      20    15.44       0.0
Pbcm      20    15.44       0.0
P21/c     40    16.27       5.2
P21/c     40    16.27       5.2
Pnma      20    16.34       5.3
Pnma      20    16.34       5.3
P21/m     30    16.60       6.6
Cmcm      10    17.25       8.5
Cmcm      10    17.25       8.5
C2/c      20    16.67       9.0
C2/c      20    16.67       9.0
Pmn21     20    15.89       9.5

The lowest of them:
Pbcm; a 5.126, b 10.636, c 5.662, α 90.0, β 90.0, γ 90.0
K 4d 0.064 0.895 0.250
V 4d 0.474 0.160 0.250
O 4d 0.398 0.519 0.250
O 4d 0.847 0.649 0.250
O 4c 0.590 0.250 0.500
K has 8 O at 2.71–3.08 Å; V has 4 O at 1.64–1.81 Å.

The lowest states of the two searches for KSbO3, in the potential:
group  atoms  Å³/atom  meV/atom
R-3       10    15.00       0.0
R-3       10    15.01       0.0
R-3c      20    15.01       0.3
R-3c      20    15.01       0.3
R-3       30    15.03       2.4
R-3       30    15.03       2.4
P-31c     20    15.05       3.6
P-31c     20    15.05       3.6
P6322     20    15.04       3.9
P6322     20    15.04       3.9
Fd-3m     20    14.11      15.2
Fd-3m     20    14.11      15.2

The lowest of them:
R-3; a 5.357, b 5.357, c 18.110, α 90.0, β 90.0, γ 120.0
K 6c 0.333 0.667 0.024
Sb 6c 0.667 0.333 0.169
O 18f 0.934 0.272 0.104
K has 6 O at 2.57–2.84 Å; Sb has 6 O at 1.98–2.00 Å.
